# A search for the first reaction for F1-1: K3RbV8Ag3AuO24

Its self-consistent runs, the preliminary ones and those for corrections included. Energies and band edges depend on the cutoff and k-points, and different programs and functionals share no zero
| Program | Functional | Cutoff (eV) | Cell | Å³/atom | k-points | Energy (eV) | Pressure (GPa) | Largest force (eV/Å) |
| --- | --- | --- | --- | --- | --- | --- | --- | --- |
| VASP | r2scan+rvv10 (spin) | 500 | Ag2Au2O4 | 14.526 | 18 | −161.27386 |  | 0.0657 |
| VASP | r2scan+rvv10 | 600 | Ag2Au2O4 | 14.085 | 11 | −161.33300 | 0.041 | 0.0013 |
| VASP | r2scan+rvv10 | 600 | Ag2Au2O4 | 14.103 | 18 | −161.32887 | −0.028 | 0.0041 |
| VASP | r2scan+rvv10 | 600 | Ag2Au2O4 | 14.103 | 66 | −161.33318 | −0.001 | 0.0076 |
| VASP | r2scan+rvv10 | 600 | Ag2Au2O4 | 14.103 | 63 | −161.33326 | 0.000 | 0.0076 |
| VASP | r2scan+rvv10 (spin) | 500 | V4Ag4O12 | 12.446 | 9 | −245.12020 |  | 0.6026 |
| VASP | r2scan+rvv10 | 600 | V4Ag4O12 | 12.219 | 6 | −245.32517 | 0.113 | 0.0367 |
| VASP | r2scan+rvv10 | 600 | V4Ag4O12 | 12.219 | 33 | −245.32149 | 0.077 | 0.0368 |
| VASP | r2scan+rvv10 (spin) | 500 | K3V5O14 | 14.844 | 8 | −240.78614 |  | 0.8259 |
| VASP | r2scan+rvv10 | 600 | K3V5O14 | 14.301 | 6 | −240.95703 | −0.049 | 0.0113 |
| VASP | r2scan+rvv10 | 600 | K3V5O14 | 14.301 | 16 | −240.95821 | −0.031 | 0.0108 |
| VASP | r2scan+rvv10 (spin) | 500 | Rb3V5O14 | 15.825 | 8 | −264.05617 |  | 0.8256 |
| VASP | r2scan+rvv10 | 600 | Rb3V5O14 | 15.197 | 4 | −264.22928 | −0.039 | 0.0121 |
| VASP | r2scan+rvv10 | 600 | Rb3V5O14 | 15.197 | 16 | −264.22992 | −0.022 | 0.0150 |
| VASP | r2scan+rvv10 (spin) | 500 | K2V4Ag2O12 | 14.978 | 9 | −230.82541 |  | 0.5383 |
| VASP | r2scan+rvv10 | 600 | K2V4Ag2O12 | 14.632 | 6 | −231.00874 | −0.023 | 0.0304 |
| VASP | r2scan+rvv10 | 600 | K2V4Ag2O12 | 14.632 | 24 | −231.00837 | −0.032 | 0.0303 |
| VASP | r2scan+rvv10 (spin) | 500 | Ag3Au1 | 17.578 | 10 | −105.77541 |  | 0.0000 |
| VASP | r2scan+rvv10 | 600 | Ag3Au1 | 17.042 | 10 | −105.95001 | −0.033 | 0.0000 |
| VASP | r2scan+rvv10 (spin) | 500 | Ag3Au1 | 17.042 | 28 | −105.88994 |  | 0.0000 |
| VASP | r2scan+rvv10 | 500 | Ag3Au1 | 17.042 | 28 | −105.88994 |  | 0.0000 |
| VASP | r2scan+rvv10 | 600 | Ag3Au1 | 17.042 | 70 | −105.95685 | −0.148 | 0.0000 |
| VASP | r2scan+rvv10 (spin) | 500 | Al4O6 | 8.514 | 13 | −95.09788 |  | 0.0294 |
| VASP | r2scan+rvv10 | 600 | Al4O6 | 8.441 | 10 | −95.10422 | 0.030 | 0.0027 |
| VASP | r2scan+rvv10 | 600 | Al4O6 | 8.441 | 32 | −95.10554 | 0.064 | 0.0028 |
| VASP | r2scan+rvv10 (spin) | 500 | Al6V6O24 | 11.821 | 7 | −377.44465 |  | 0.5956 |
| VASP | r2scan+rvv10 | 600 | Al6V6O24 | 11.667 | 7 | −377.63239 | 0.013 | 0.0161 |
| VASP | r2scan+rvv10 | 600 | Al6V6O24 | 11.667 | 31 | −377.63206 | 0.050 | 0.0135 |
| VASP | r2scan+rvv10 (spin) | 500 | O10K2V4 | 14.502 | 10 | −179.10755 |  | 0.7297 |
| VASP | r2scan+rvv10 (spin) | 600 | O10K2V4 | 13.547 | 10 | −179.28473 | −0.058 | 0.0193 |
| VASP | r2scan+rvv10 (spin) | 600 | O10K2V4 | 13.469 | 10 | −179.28486 | 0.016 | 0.0144 |
| VASP | r2scan+rvv10 (spin) | 600 | O10K2V4 | 13.469 | 30 | −179.28517 | 0.019 | 0.0148 |
| VASP | r2scan+rvv10 | 500 | O10K2V4 | 13.469 | 16 | −178.77303 |  | 0.4568 |
| VASP | r2scan+rvv10 (spin) | 500 | O10K2V4 | 13.469 | 16 | −179.21528 |  | 0.0224 |
| VASP | r2scan+rvv10 (spin) | 500 | O10K2V4 | 13.469 | 16 | −179.19094 |  | 0.0235 |
| VASP | r2scan+rvv10 (spin) | 500 | O10K2V4 | 13.469 | 16 | −178.82824 |  | 0.4678 |
| VASP | r2scan+rvv10 (spin) | 500 | O10K2V4 | 13.469 | 16 | −178.82252 |  | 0.4732 |
| VASP | r2scan+rvv10 (spin) | 500 | O20K4V8 | 13.469 | 10 | −357.64185 |  | 0.4730 |
| VASP | r2scan+rvv10 (spin) | 500 | O10K2V4 | 13.469 | 16 | −179.21351 |  | 0.0244 |
| VASP | r2scan+rvv10 (spin) | 500 | O20K4V8 | 13.469 | 10 | −358.42708 |  | 0.0217 |
| VASP | r2scan+rvv10 (spin) | 600 | O10K2V4 | 13.469 | 27 | −179.28515 | 0.007 | 0.0153 |
| VASP | r2scan+rvv10 (spin) | 500 | O10K2V4 | 14.502 | 22 | −179.10735 |  | 0.7319 |
| VASP | r2scan+rvv10 (spin) | 500 | O10K2V4 | 14.502 | 22 | −179.08171 |  | 0.7381 |
| VASP | r2scan+rvv10 (spin) | 500 | O10K2V4 | 14.502 | 22 | −179.08172 |  | 0.7399 |
| VASP | r2scan+rvv10 (spin) | 500 | O20K4V8 | 14.502 | 16 | −358.27368 |  | 0.7446 |
| VASP | r2scan+rvv10 (spin) | 600 | O20K4V8 | 13.492 | 7 | −358.64392 | 0.043 | 0.0289 |
| VASP | r2scan+rvv10 (spin) | 600 | O20K4V8 | 13.436 | 7 | −358.64496 | 0.007 | 0.0117 |
| VASP | r2scan+rvv10 (spin) | 500 | Ag7Au1 | 17.484 | 8 | −180.57625 |  | 0.0000 |
| VASP | r2scan+rvv10 | 600 | Ag7Au1 | 17.084 | 8 | −180.73344 | −0.028 | 0.0000 |
| VASP | r2scan+rvv10 (spin) | 500 | Ag7Au1 | 17.084 | 16 | −180.80808 |  | 0.0000 |
| VASP | r2scan+rvv10 | 500 | Ag7Au1 | 17.084 | 16 | −180.80808 |  | 0.0000 |
| VASP | r2scan+rvv10 | 600 | Ag7Au1 | 17.084 | 20 | −180.99010 | −0.619 | 0.0000 |
| VASP | r2scan+rvv10 (spin) | 500 | Ag8Au3 | 17.557 | 12 | −298.73790 |  | 0.0885 |
| VASP | r2scan+rvv10 | 600 | Ag8Au3 | 17.052 | 18 | −299.10943 | 0.096 | 0.0056 |
| VASP | r2scan+rvv10 (spin) | 500 | Ag8Au3 | 17.052 | 41 | −298.92277 |  | 0.0459 |
| VASP | r2scan+rvv10 | 500 | Ag8Au3 | 17.052 | 41 | −298.92277 |  | 0.0444 |
| VASP | r2scan+rvv10 | 600 | Ag8Au3 | 17.052 | 82 | −299.03766 | 0.017 | 0.0492 |
| VASP | r2scan+rvv10 (spin) | 500 | K4V4O12 | 15.663 | 8 | −216.45927 |  | 0.6091 |
| VASP | r2scan+rvv10 | 600 | K4V4O12 | 15.178 | 6 | −216.59901 | −0.028 | 0.0071 |
| VASP | r2scan+rvv10 | 600 | K4V4O12 | 15.178 | 22 | −216.59818 | −0.029 | 0.0053 |
| VASP | r2scan+rvv10 (spin) | 500 | O10K2V4 | 14.337 | 10 | −179.12313 |  | 0.7482 |
| VASP | r2scan+rvv10 (spin) | 600 | O10K2V4 | 13.490 | 10 | −179.28467 | −0.013 | 0.0142 |
| VASP | r2scan+rvv10 (spin) | 600 | O10K2V4 | 13.467 | 10 | −179.28525 | −0.105 | 0.0101 |
| VASP | r2scan+rvv10 (spin) | 600 | O10K2V4 | 13.467 | 30 | −179.28541 | −0.073 | 0.0106 |
| VASP | r2scan+rvv10 | 500 | O10K2V4 | 13.467 | 16 | −178.77213 |  | 0.4663 |
| VASP | r2scan+rvv10 (spin) | 500 | O10K2V4 | 13.467 | 16 | −179.21568 |  | 0.0205 |
| VASP | r2scan+rvv10 (spin) | 500 | O10K2V4 | 13.467 | 16 | −179.19134 |  | 0.0312 |
| VASP | r2scan+rvv10 (spin) | 500 | O10K2V4 | 13.467 | 16 | −178.82734 |  | 0.4787 |
| VASP | r2scan+rvv10 (spin) | 500 | O10K2V4 | 13.467 | 16 | −178.82163 |  | 0.4819 |
| VASP | r2scan+rvv10 (spin) | 500 | O20K4V8 | 13.467 | 10 | −357.63981 |  | 0.4827 |
| VASP | r2scan+rvv10 (spin) | 500 | O10K2V4 | 13.467 | 16 | −179.21376 |  | 0.0188 |
| VASP | r2scan+rvv10 (spin) | 500 | O20K4V8 | 13.467 | 10 | −358.42758 |  | 0.0248 |
| VASP | r2scan+rvv10 (spin) | 600 | O10K2V4 | 13.467 | 27 | −179.28545 | −0.074 | 0.0106 |
| VASP | r2scan+rvv10 (spin) | 500 | Rb2V6O16 | 13.781 | 8 | −280.36729 |  | 0.9606 |
| VASP | r2scan+rvv10 | 600 | Rb2V6O16 | 13.320 | 6 | −280.58327 | 0.001 | 0.0090 |
| VASP | r2scan+rvv10 | 600 | Rb2V6O16 | 13.320 | 24 | −280.58358 | 0.026 | 0.0091 |
| VASP | r2scan+rvv10 (spin) | 500 | Ag4Au1 | 17.527 | 11 | −124.56146 |  | 0.0450 |
| VASP | r2scan+rvv10 | 600 | Ag4Au1 | 16.981 | 18 | −124.72421 | −0.073 | 0.0020 |
| VASP | r2scan+rvv10 (spin) | 500 | Ag4Au1 | 16.981 | 50 | −124.63125 |  | 0.0122 |
| VASP | r2scan+rvv10 | 500 | Ag4Au1 | 16.981 | 50 | −124.63125 |  | 0.0121 |
| VASP | r2scan+rvv10 | 600 | Ag4Au1 | 16.981 | 96 | −124.72808 | 0.341 | 0.0135 |
| VASP | r2scan+rvv10 (spin) | 500 | Ag7Au3 | 17.557 | 13 | −280.01831 |  | 0.0454 |
| VASP | r2scan+rvv10 | 600 | Ag7Au3 | 17.038 | 18 | −280.30141 | −0.067 | 0.0211 |
| VASP | r2scan+rvv10 (spin) | 500 | Ag7Au3 | 17.038 | 50 | −280.09545 |  | 0.0462 |
| VASP | r2scan+rvv10 | 500 | Ag7Au3 | 17.038 | 50 | −280.09545 |  | 0.0450 |
| VASP | r2scan+rvv10 | 600 | Ag7Au3 | 17.038 | 82 | −280.21164 | 0.155 | 0.0227 |
| VASP | r2scan+rvv10 | 600 | Ag7Au3 | 17.045 | 82 | −280.24907 | −0.015 | 0.0012 |
| VASP | r2scan+rvv10 (spin) | 500 | K2V6O16 | 13.277 | 9 | −264.77650 |  | 0.9135 |
| VASP | r2scan+rvv10 | 600 | K2V6O16 | 12.805 | 6 | −264.98991 | −0.007 | 0.0394 |
| VASP | r2scan+rvv10 | 600 | K2V6O16 | 12.805 | 26 | −264.98997 | −0.008 | 0.0389 |
| VASP | r2scan+rvv10 (spin) | 500 | Rb4V4O12 | 17.173 | 8 | −247.30360 |  | 0.6226 |
| VASP | r2scan+rvv10 | 600 | Rb4V4O12 | 16.699 | 5 | −247.43774 | −0.052 | 0.0131 |
| VASP | r2scan+rvv10 | 600 | Rb4V4O12 | 16.699 | 22 | −247.43783 | −0.060 | 0.0137 |
